# A search for hops corrected by DFT for NbCrO4: Eu3Nb4CrO16

Its self-consistent runs. VASP's pressures are less well converged than its energies
| Program | Functional | Cutoff (eV) | Cell | Å³/atom | k-points | Energy (eV) | Pressure (GPa) | Largest force (eV/Å) |
| --- | --- | --- | --- | --- | --- | --- | --- | --- |
| VASP | r2scan+rvv10 (spin, charge +2) | 600 | Cr8Nb8O31 | 10.798 | 1 | −660.63122 | −8.160 | 2.8012 |
| VASP | r2scan+rvv10 (spin, charge +2) | 600 | Cr8Nb8O31 | 10.798 | 1 | −661.39509 | −8.025 | 1.9761 |
| VASP | r2scan+rvv10 (spin, charge +2) | 600 | Cr8Nb8O31 | 10.798 | 1 | −661.36618 | −6.990 | 3.9889 |
| VASP | r2scan+rvv10 (spin, charge +2) | 600 | Cr8Nb8O31 | 10.798 | 1 | −661.64168 | −7.618 | 0.9233 |
| VASP | r2scan+rvv10 (spin, charge +2) | 600 | Cr8Nb8O31 | 10.798 | 1 | −661.67928 | −7.478 | 0.4146 |
| VASP | r2scan+rvv10 (spin, charge +2) | 600 | Cr8Nb8O31 | 10.798 | 1 | −660.03119 | −7.689 | 2.1796 |
| VASP | r2scan+rvv10 (spin, charge +2) | 600 | Cr8Nb8O31 | 10.798 | 1 | −660.82740 | −7.233 | 1.3504 |
| VASP | r2scan+rvv10 (spin, charge +2) | 600 | Cr8Nb8O31 | 10.798 | 1 | −660.74135 | −6.355 | 3.1819 |
| VASP | r2scan+rvv10 (spin, charge +2) | 600 | Cr8Nb8O31 | 10.798 | 1 | −661.05490 | −7.106 | 0.5677 |
| VASP | r2scan+rvv10 (spin, charge +2) | 600 | Cr8Nb8O31 | 10.798 | 1 | −658.66736 | −9.013 | 2.4387 |
| VASP | r2scan+rvv10 (spin, charge +2) | 600 | Cr8Nb8O31 | 10.798 | 1 | −659.14649 | −9.208 | 1.4610 |
| VASP | r2scan+rvv10 (spin, charge +2) | 600 | Cr8Nb8O31 | 10.798 | 1 | −659.25986 | −8.306 | 2.8581 |
| VASP | r2scan+rvv10 (spin, charge +2) | 600 | Cr8Nb8O31 | 10.798 | 1 | −659.55330 | −8.235 | 1.2712 |
| VASP | r2scan+rvv10 (spin, charge +2) | 600 | Cr8Nb8O31 | 10.798 | 1 | −659.62936 | −7.981 | 1.7374 |
| VASP | r2scan+rvv10 (spin, charge +2) | 600 | Cr8Nb8O31 | 10.798 | 1 | −659.38462 | −7.922 | 0.7959 |
| VASP | r2scan+rvv10 (spin, charge +2) | 600 | Cr8Nb8O31 | 10.798 | 1 | −659.19010 | −9.214 | 1.8730 |
| VASP | r2scan+rvv10 (spin, charge +2) | 600 | Cr8Nb8O31 | 10.798 | 1 | −659.42803 | −8.394 | 0.3928 |
| VASP | r2scan+rvv10 (spin, charge +2) | 600 | Cr8Nb8O31 | 10.798 | 1 | −659.43633 | −8.282 | 0.1253 |
| VASP | r2scan+rvv10 (spin, charge +2) | 600 | Cr8Nb8O31 | 10.798 | 1 | −659.50092 | −8.335 | 0.7664 |
| VASP | r2scan+rvv10 (spin, charge +2) | 600 | Cr8Nb8O31 | 10.798 | 1 | −658.29965 | −10.629 | 2.4233 |
| VASP | r2scan+rvv10 (spin, charge +2) | 600 | Cr8Nb8O31 | 10.798 | 1 | −659.26050 | −9.982 | 0.7799 |
| VASP | r2scan+rvv10 (spin, charge +2) | 600 | Cr8Nb8O31 | 10.798 | 1 | −659.30849 | −10.127 | 0.5851 |
| VASP | r2scan+rvv10 (spin, charge +2) | 600 | Cr8Nb8O31 | 10.798 | 1 | −659.31947 | −10.114 | 0.4159 |
| VASP | r2scan+rvv10 (spin, charge +2) | 600 | Cr8Nb8O31 | 10.798 | 1 | −659.34601 | −10.114 | 0.3385 |
| VASP | r2scan+rvv10 (spin, charge +2) | 600 | Cr8Nb8O31 | 10.798 | 1 | −658.82955 | −7.348 | 2.1490 |
| VASP | r2scan+rvv10 (spin, charge +2) | 600 | Cr8Nb8O31 | 10.798 | 1 | −659.45357 | −6.961 | 1.4781 |
| VASP | r2scan+rvv10 (spin, charge +2) | 600 | Cr8Nb8O31 | 10.798 | 1 | −659.22621 | −6.242 | 4.3170 |
| VASP | r2scan+rvv10 (spin, charge +2) | 600 | Cr8Nb8O31 | 10.798 | 1 | −659.56726 | −6.855 | 0.8378 |
| VASP | r2scan+rvv10 (spin, charge +2) | 600 | Cr8Nb8O31 | 10.798 | 1 | −659.58877 | −7.016 | 0.4802 |
| VASP | r2scan+rvv10 (spin, charge +2) | 600 | Cr8Nb8O31 | 10.798 | 1 | −659.58659 | −7.433 | 0.4500 |
| VASP | r2scan+rvv10 (spin, charge +2) | 600 | Cr8Nb8O31 | 10.798 | 1 | −659.11293 | −8.804 | 2.4665 |
| VASP | r2scan+rvv10 (spin, charge +2) | 600 | Cr8Nb8O31 | 10.798 | 1 | −659.84399 | −8.093 | 1.6584 |
| VASP | r2scan+rvv10 (spin, charge +2) | 600 | Cr8Nb8O31 | 10.798 | 1 | −659.15198 | −6.151 | 7.9240 |
| VASP | r2scan+rvv10 (spin, charge +2) | 600 | Cr8Nb8O31 | 10.798 | 1 | −660.02000 | −7.362 | 0.8675 |
| VASP | r2scan+rvv10 (spin, charge +2) | 600 | Cr8Nb8O31 | 10.798 | 1 | −660.04675 | −7.408 | 0.5451 |
| VASP | r2scan+rvv10 (spin, charge +2) | 600 | Cr8Nb8O31 | 10.798 | 1 | −660.06940 | −7.281 | 0.5178 |
| VASP | r2scan+rvv10 (spin, charge +2) | 600 | Cr8Nb8O31 | 10.798 | 1 | −658.76832 | −8.540 | 2.5277 |
| VASP | r2scan+rvv10 (spin, charge +2) | 600 | Cr8Nb8O31 | 10.798 | 1 | −659.36201 | −7.864 | 2.2970 |
| VASP | r2scan+rvv10 (spin, charge +2) | 600 | Cr8Nb8O31 | 10.798 | 1 | −659.33535 | −7.937 | 1.7698 |
| VASP | r2scan+rvv10 (spin, charge +2) | 600 | Cr8Nb8O31 | 10.798 | 1 | −659.42836 | −8.143 | 0.9011 |
| VASP | r2scan+rvv10 (spin, charge +2) | 600 | Cr8Nb8O31 | 10.798 | 1 | −659.45257 | −8.192 | 0.4385 |
| VASP | r2scan+rvv10 (spin, charge +2) | 600 | Cr8Nb8O31 | 10.798 | 1 | −659.46782 | −8.191 | 0.4505 |
| VASP | r2scan+rvv10 (spin, charge +2) | 600 | Cr8Nb8O31 | 10.798 | 1 | −659.47307 | −8.197 | 0.5853 |
| VASP | r2scan+rvv10 (spin, charge +2) | 600 | Cr8Nb8O31 | 10.798 | 1 | −659.47005 | −7.939 | 0.1232 |
| VASP | r2scan+rvv10 (spin, charge +2) | 600 | Cr8Nb8O31 | 10.798 | 1 | −659.49982 | −8.169 | 0.4452 |
